# The removal of an element for S13: RbCu2BO3

Its self-consistent runs, the preliminary ones and those for corrections included. Energies and band edges depend on the cutoff and k-points, and different programs and functionals share no zero
| Program | Functional | Cutoff (eV) | Cell | Å³/atom | k-points | Energy (eV) | Pressure (GPa) | Largest force (eV/Å) |
| --- | --- | --- | --- | --- | --- | --- | --- | --- |
| VASP | r2scan+rvv10 (spin) | 500 | Rb4B4O12 | 16.947 | 8 | −194.01370 |  | 0.2013 |
| VASP | r2scan+rvv10 | 600 | Rb4B4O12 | 15.740 | 8 | −194.26928 | 0.039 | 0.0119 |
| VASP | r2scan+rvv10 | 600 | Rb4B4O12 | 15.751 | 8 | −194.26930 | 0.006 | 0.0049 |
| VASP | r2scan+rvv10 (spin) | 500 | Rb4B4O12 | 23.187 | 6 | −189.71811 |  | 1.9420 |
| VASP | r2scan+rvv10 (spin) | 600 | Rb4B4O12 | 15.594 | 6 | −192.77797 | 1.617 | 0.5944 |
| VASP | r2scan+rvv10 (spin) | 600 | Rb4B4O12 | 14.153 | 8 | −193.26925 | 0.583 | 0.3178 |
| VASP | r2scan+rvv10 (spin) | 600 | Rb4B4O12 | 14.009 | 10 | −193.40086 | −0.016 | 0.0252 |
| VASP | r2scan+rvv10 (spin) | 600 | Rb4B4O12 | 14.001 | 14 | −193.40107 | −0.023 | 0.0130 |
| VASP | r2scan+rvv10 | 600 | Rb4B4O12 | 15.751 | 26 | −194.26935 | −0.038 | 0.0055 |
| VASP | r2scan+rvv10 | 500 | Rb4B4O12 | 14.001 | 14 | −189.66734 |  | 1.5067 |
| VASP | r2scan+rvv10 (spin) | 500 | Rb4B4O12 | 14.001 | 14 | −193.39968 |  | 0.0167 |
| VASP | r2scan+rvv10 (spin) | 500 | Rb4B4O12 | 14.001 | 14 | −192.08381 |  | 1.9691 |
| VASP | r2scan+rvv10 (spin) | 500 | Rb4B4O12 | 14.001 | 14 | −192.08381 |  | 1.9675 |
| VASP | r2scan+rvv10 (spin) | 500 | Rb4B4O12 | 14.001 | 14 | −193.28920 |  | 0.1745 |
| VASP | r2scan+rvv10 (spin) | 500 | Rb4B4O12 | 14.001 | 14 | −193.28921 |  | 0.1728 |
| VASP | r2scan+rvv10 (spin) | 500 | Rb4B4O12 | 14.001 | 14 | −193.39967 |  | 0.0139 |
| VASP | r2scan+rvv10 (spin) | 500 | Rb4B4O12 | 14.001 | 14 | −193.35997 |  | 0.0874 |
| VASP | r2scan+rvv10 (spin) | 500 | Rb8B8O24 | 14.001 | 10 | −386.77390 |  | 0.0246 |
| VASP | r2scan+rvv10 (spin) | 500 | Rb4B4O12 | 14.001 | 16 | −193.39940 |  | 0.0175 |
| VASP | r2scan+rvv10 (spin) | 500 | Rb8B8O24 | 14.001 | 10 | −386.58659 |  | 0.1695 |
| VASP | r2scan+rvv10 (spin) | 500 | Rb4B4O12 | 14.001 | 14 | −193.35997 |  | 0.0892 |
| VASP | r2scan+rvv10 (spin) | 500 | Rb4B4O12 | 14.001 | 14 | −193.32586 |  | 0.1023 |
| VASP | r2scan+rvv10 (spin) | 500 | Rb8B8O24 | 14.001 | 10 | −386.70007 |  | 0.0946 |
| VASP | r2scan+rvv10 (spin) | 500 | Rb8B8O24 | 14.001 | 10 | −386.65689 |  | 0.1044 |
| VASP | r2scan+rvv10 (spin) | 500 | Rb4B4O12 | 14.001 | 14 | −193.32585 |  | 0.1038 |
| VASP | r2scan+rvv10 (spin) | 500 | Rb8B8O24 | 14.001 | 10 | −386.70008 |  | 0.0923 |
| VASP | r2scan+rvv10 (spin) | 500 | Rb8B8O24 | 14.001 | 10 | −386.65688 |  | 0.1061 |
| VASP | r2scan+rvv10 (spin) | 500 | Rb4B4O12 | 14.001 | 14 | −192.08400 |  | 1.9545 |
| VASP | r2scan+rvv10 (spin) | 500 | Rb4B4O12 | 14.001 | 14 | −192.08381 |  | 1.9567 |
| VASP | r2scan+rvv10 (spin) | 500 | Rb4B4O12 | 14.001 | 14 | −192.08400 |  | 1.9554 |
| VASP | r2scan+rvv10 (spin) | 500 | Rb4B4O12 | 14.001 | 14 | −192.08400 |  | 1.9567 |
| VASP | r2scan+rvv10 (spin) | 500 | Rb4B4O12 | 14.001 | 14 | −192.08400 |  | 1.9560 |
| VASP | r2scan+rvv10 (spin) | 600 | Rb4B4O12 | 14.001 | 26 | −193.40100 | −0.058 | 0.0131 |
| VASP | r2scan+rvv10 (spin) | 600 | Rb4B4O12 | 14.603 | 14 | −196.42153 | 0.165 | 0.1699 |
| VASP | r2scan+rvv10 (spin) | 600 | Rb4B4O12 | 14.645 | 15 | −196.43266 | −0.025 | 0.0044 |
| VASP | r2scan+rvv10 (spin) | 600 | Rb4B4O12 | 14.635 | 15 | −196.43259 | −0.007 | 0.0050 |
| VASP | r2scan+rvv10 (spin) | 600 | Rb4B4O12 | 14.645 | 26 | −196.43275 | −0.041 | 0.0041 |
| VASP | r2scan+rvv10 (spin) | 500 | Rb4B4O12 | 23.187 | 14 | −189.71909 |  | 1.9422 |
| VASP | r2scan+rvv10 (spin) | 500 | Rb4B4O12 | 23.187 | 14 | −190.24299 |  | 1.7087 |
| VASP | r2scan+rvv10 (spin) | 500 | Rb4B4O12 | 23.187 | 14 | −189.34644 |  | 2.5552 |
| VASP | r2scan+rvv10 (spin) | 500 | Rb4B4O12 | 23.187 | 14 | −190.23902 |  | 1.6978 |
| VASP | r2scan+rvv10 (spin) | 500 | Rb4B4O12 | 14.645 | 18 | −196.22059 |  | 0.8696 |
| VASP | r2scan+rvv10 (spin) | 500 | Rb4B4O12 | 14.645 | 18 | −195.57106 |  | 1.9486 |
| VASP | r2scan+rvv10 (spin) | 500 | Rb4B4O12 | 14.645 | 18 | −195.57109 |  | 1.9476 |
| VASP | r2scan+rvv10 (spin) | 500 | Rb4B4O12 | 14.645 | 18 | −196.22013 |  | 0.8693 |
| VASP | r2scan+rvv10 (spin) | 500 | Rb4B4O12 | 14.645 | 18 | −195.57122 |  | 1.9472 |
| VASP | r2scan+rvv10 (spin) | 500 | Rb4B4O12 | 14.645 | 18 | −195.56370 |  | 1.9174 |
| VASP | r2scan+rvv10 (spin) | 500 | Rb4B4O12 | 14.645 | 18 | −196.42344 |  | 0.0135 |
| VASP | r2scan+rvv10 (spin) | 500 | Rb4B4O12 | 14.645 | 18 | −195.57122 |  | 1.9474 |
| VASP | r2scan+rvv10 (spin) | 500 | Rb8B8O24 | 14.645 | 10 | −391.12972 |  | 1.9353 |
| VASP | r2scan+rvv10 (spin) | 500 | Rb4B4O12 | 14.645 | 20 | −196.22040 |  | 0.8695 |
| VASP | r2scan+rvv10 (spin) | 600 | Rb4B4O12 | 15.281 | 15 | −199.03644 | 0.143 | 0.3105 |
| VASP | r2scan+rvv10 (spin) | 600 | Rb4B4O12 | 16.732 | 14 | −199.38675 | −0.443 | 0.3952 |
| VASP | r2scan+rvv10 (spin) | 600 | Rb4B4O12 | 16.653 | 16 | −199.53965 | −0.044 | 0.0163 |
| VASP | r2scan+rvv10 (spin) | 600 | Rb4B4O12 | 16.621 | 15 | −199.53968 | 0.022 | 0.0104 |
| VASP | r2scan+rvv10 (spin) | 600 | Rb4B4O12 | 14.813 | 15 | −196.85892 | −0.061 | 0.3419 |
| VASP | r2scan+rvv10 (spin) | 600 | Rb4B4O12 | 16.775 | 16 | −199.35616 | −0.342 | 0.2430 |
| VASP | r2scan+rvv10 (spin) | 600 | Rb4B4O12 | 16.608 | 16 | −199.53802 | 0.008 | 0.0188 |
| VASP | r2scan+rvv10 (spin) | 600 | Rb4B4O12 | 16.632 | 15 | −199.53993 | −0.002 | 0.0119 |
| VASP | r2scan+rvv10 (spin) | 600 | Rb4B4O12 | 16.621 | 26 | −199.53968 | −0.034 | 0.0112 |
| VASP | r2scan+rvv10 (spin) | 600 | Rb4B4O12 | 16.632 | 26 | −199.53994 | −0.049 | 0.0132 |
| VASP | r2scan+rvv10 (spin) | 500 | O8 | 12.975 | 12 | −45.84282 |  | 0.6843 |
| VASP | r2scan+rvv10 (spin) | 600 | O8 | 16.454 | 12 | −46.56325 | 0.070 | 0.0352 |
| VASP | r2scan+rvv10 (spin) | 600 | O8 | 16.393 | 9 | −46.56359 | 0.007 | 0.0042 |
| VASP | r2scan+rvv10 | 500 | O8 | 16.393 | 9 | −40.87265 |  | 0.2181 |
| VASP | r2scan+rvv10 (spin) | 500 | O8 | 16.393 | 9 | −46.54343 |  | 0.1065 |
| VASP | r2scan+rvv10 (spin) | 500 | O8 | 16.393 | 9 | −46.54144 |  | 0.0978 |
| VASP | r2scan+rvv10 (spin) | 500 | O16 | 16.393 | 9 | −93.06972 |  | 0.0945 |
| VASP | r2scan+rvv10 (spin) | 500 | O16 | 16.393 | 10 | −93.08538 |  | 0.0902 |
| VASP | r2scan+rvv10 (spin) | 600 | O8 | 16.393 | 26 | −46.56325 | −0.108 | 0.0045 |
| VASP | r2scan+rvv10 (spin) | 500 | O8 | 12.975 | 24 | −45.84319 |  | 0.6848 |
| VASP | r2scan+rvv10 (spin) | 500 | O8 | 12.975 | 24 | −46.15198 |  | 0.6853 |
| VASP | r2scan+rvv10 (spin) | 500 | O16 | 12.975 | 22 | −92.15458 |  | 0.7489 |
| VASP | r2scan+rvv10 (spin) | 500 | Rb6B6O12 | 16.156 | 6 | −267.52810 |  | 0.0870 |
| VASP | r2scan+rvv10 | 600 | Rb6B6O12 | 15.661 | 4 | −267.56928 | 0.025 | 0.0050 |
| VASP | r2scan+rvv10 | 600 | Rb6B6O12 | 15.661 | 13 | −267.57117 | 0.015 | 0.0049 |
| VASP | r2scan+rvv10 (spin) | 500 | Rb2O8 | 17.212 | 15 | −83.54872 |  | 0.3718 |
| VASP | r2scan+rvv10 (spin) | 600 | Rb2O8 | 18.092 | 20 | −83.96604 | −0.036 | 0.0122 |
| VASP | r2scan+rvv10 (spin) | 600 | Rb2O8 | 18.019 | 20 | −83.96587 | 0.006 | 0.0051 |
| VASP | r2scan+rvv10 | 500 | Rb2O8 | 18.019 | 32 | −80.80234 |  | 0.1126 |
| VASP | r2scan+rvv10 (spin) | 500 | Rb2O8 | 18.019 | 32 | −83.95967 |  | 0.0366 |
| VASP | r2scan+rvv10 (spin) | 500 | Rb2O8 | 18.019 | 32 | −83.65549 |  | 0.0791 |
| VASP | r2scan+rvv10 (spin) | 500 | Rb2O8 | 18.019 | 32 | −83.91762 |  | 0.0485 |
| VASP | r2scan+rvv10 (spin) | 500 | Rb2O8 | 18.019 | 32 | −83.73061 |  | 0.0649 |
| VASP | r2scan+rvv10 (spin) | 500 | Rb2O8 | 18.019 | 32 | −82.97667 |  | 0.0528 |
| VASP | r2scan+rvv10 (spin) | 500 | Rb4O16 | 18.019 | 20 | −167.57438 |  | 0.0330 |
| VASP | r2scan+rvv10 (spin) | 500 | Rb2O8 | 18.019 | 36 | −83.96103 |  | 0.0356 |
| VASP | r2scan+rvv10 (spin) | 500 | Rb4O16 | 18.019 | 20 | −167.88836 |  | 0.0549 |
| VASP | r2scan+rvv10 (spin) | 500 | Rb4O16 | 18.019 | 20 | −167.90463 |  | 0.0486 |
| VASP | r2scan+rvv10 (spin) | 600 | Rb4O16 | 18.068 | 8 | −167.88676 | 0.010 | 0.0150 |
| VASP | r2scan+rvv10 (spin) | 600 | Rb2O8 | 18.019 | 86 | −83.96584 | −0.049 | 0.0065 |
| VASP | r2scan+rvv10 (spin) | 600 | Rb4O16 | 18.068 | 22 | −167.88266 | −0.031 | 0.0145 |
| VASP | r2scan+rvv10 (spin) | 600 | Rb4O16 | 18.068 | 48 | −167.88700 | −0.036 | 0.0156 |
| VASP | r2scan+rvv10 (spin) | 500 | Rb2O8 | 17.212 | 32 | −83.54102 |  | 0.3613 |
| VASP | r2scan+rvv10 (spin) | 500 | Rb2O8 | 17.212 | 32 | −83.22407 |  | 0.4072 |
| VASP | r2scan+rvv10 (spin) | 500 | Rb2O8 | 17.212 | 32 | −83.51860 |  | 0.3767 |
| VASP | r2scan+rvv10 (spin) | 500 | Rb2O8 | 17.212 | 32 | −83.54101 |  | 0.3649 |
| VASP | r2scan+rvv10 (spin) | 500 | Rb8B16O28 | 12.944 | 7 | −539.64982 |  | 0.1028 |
| VASP | r2scan+rvv10 | 600 | Rb8B16O28 | 12.545 | 4 | −539.77757 | 0.101 | 0.0070 |
| VASP | r2scan+rvv10 | 600 | Rb8B16O28 | 12.545 | 22 | −539.77835 | −0.012 | 0.0070 |
| VASP | r2scan+rvv10 (spin) | 500 | Rb4B4O12 | 16.483 | 14 | −195.81170 |  | 0.6454 |
| VASP | r2scan+rvv10 (spin) | 600 | Rb4B4O12 | 14.839 | 14 | −196.24280 | 0.003 | 0.0288 |
| VASP | r2scan+rvv10 (spin) | 600 | Rb4B4O12 | 14.834 | 14 | −196.24271 | −0.006 | 0.0221 |
| VASP | r2scan+rvv10 (spin) | 500 | Rb4B4O12 | 16.632 | 9 | −199.52329 |  | 0.1146 |
| VASP | r2scan+rvv10 (spin) | 600 | Rb4B4O12 | 16.627 | 7 | −199.53976 | 0.013 | 0.0018 |
| VASP | r2scan+rvv10 (spin) | 600 | Rb4B4O12 | 16.632 | 26 | −199.53994 | −0.060 | 0.0157 |
